# Powder patterns and thermal motion: Ba2AuF7, polymorph S8

DFT here is VASP in r²SCAN+rVV10.

The nominal charges in Ba2AuF7 are Ba +2, Au +3 and F -1.

Conventional cell of polymorph S8 at 300 K, from DFT's static cell and the learned potential's expansion by zero-point and thermal motion together
| Space group | a (Å) | b | c | α (°) | β | γ |
| --- | --- | --- | --- | --- | --- | --- |
| P-1 | 7.727 | 12.211 | 12.331 | 65.5 | 75.2 | 73.9 |

Its highest X-ray peaks from 2θ = 3.1° to 70°, simulated for a wavelength of 1.5406 Å and lines 0.12° wide, each given by the reflection that adds the most at its top, and how far the learned potential's own cell would shift that
| h k l | d (Å) | 2θ (°) | Peak's height (highest = 100) | Shift in 2θ (°) |
| --- | --- | --- | --- | --- |
| 2 0 0 | 3.663 | 24.28 | 66 | 0.11 |
| 1 0 3 | 3.534 | 25.18 | 100 | −0.01 |
| 0 3 3 | 3.261 | 27.32 | 53 | −0.13 |
| 1 0 −3 | 3.103 | 28.74 | 34 | −0.13 |
| 1 −3 0 | 3.028 | 29.48 | 32 | 0.03 |
| 2 3 3 | 2.944 | 30.34 | 32 | 0.01 |

Mean square displacements in S8 at 300 K, in the learned potential (Å²)
| F | Ba | Au |
| --- | --- | --- |
| 0.0231 | 0.0128 | 0.0128 |

Limits and warnings
Texture, absorption, anomalous scattering and diffuse scattering are left out.
With the force constants interpolated between the supercell's own wave vectors, S8 has imaginary modes down to 0.52i THz, which are left out of any sum that meets them. At q = (−3/10, −1/10, 1/10) in the conventional cell's reciprocal axes, interpolation gives 0.52i THz, and a supercell that holds that wave vector gives 0.54 THz. So that mode is an artefact of the interpolation. False softness tends to overstate the atoms' thermal motion, and makes other values that hang on the lowest modes less sure.
In S8 41% of the rms force at 600 K isn't harmonic, so its values at that temperature and above are rough.
No separate long-range electric term is added to the phonons, so the splitting of longitudinal from transverse optical modes is missing at Γ and rough near it.
